# Phonons of Sn2B3OF11 in DFT: Sn2B2OF8

Calculated with VASP (r²SCAN+rVV10) and phonopy.

## The displacements

| Run | Atom | Displacement (Å) | Energy above the undisplaced cell (meV) | Restoring force over displacement (eV/Å²) | Electronic steps |
| --- | --- | --- | --- | --- | --- |
| 1 | B 1 | 0.0117 −0.0056 0.0152 | 6.88 | 34.581 | 12 |
| 2 | B 1 | 0.0075 −0.0186 0.0000 | 6.77 | 34.134 | 10 |
| 3 | B 1 | 0.0179 0.0089 0.0001 | 6.61 | 32.706 | 11 |
| 4 | B 6 | 0.0117 −0.0056 0.0152 | 6.72 | 33.581 | 11 |
| 5 | B 6 | 0.0075 −0.0186 0.0000 | 6.56 | 32.471 | 10 |
| 6 | B 6 | 0.0179 0.0089 0.0001 | 7.31 | 36.696 | 10 |
| 7 | B 11 | 0.0117 −0.0056 0.0152 | 7.65 | 37.997 | 11 |
| 8 | B 11 | 0.0075 −0.0186 0.0000 | 5.97 | 30.075 | 10 |
| 9 | B 11 | 0.0179 0.0089 0.0001 | 7.38 | 37.203 | 10 |
| 10 | O 16 | 0.0117 −0.0056 0.0152 | 4.25 | 21.603 | 13 |
| 11 | O 16 | 0.0075 −0.0186 0.0000 | 5.09 | 26.271 | 11 |
| 12 | O 16 | 0.0179 0.0089 0.0001 | 3.49 | 17.552 | 11 |
| 13 | F 21 | 0.0117 −0.0056 0.0152 | 1.34 | 6.723 | 11 |
| 14 | F 21 | 0.0075 −0.0186 0.0000 | 1.99 | 9.994 | 12 |
| 15 | F 21 | 0.0179 0.0089 0.0001 | 3.75 | 18.634 | 11 |
| 16 | F 26 | 0.0117 −0.0056 0.0152 | 3.30 | 16.407 | 10 |
| 17 | F 26 | 0.0075 −0.0186 0.0000 | 2.20 | 11.263 | 10 |
| 18 | F 26 | 0.0179 0.0089 0.0001 | 4.36 | 21.897 | 11 |
| 19 | F 31 | 0.0117 −0.0056 0.0152 | 1.45 | 7.318 | 11 |
| 20 | F 31 | 0.0075 −0.0186 0.0000 | 2.53 | 12.616 | 11 |
| 21 | F 31 | 0.0179 0.0089 0.0001 | 3.48 | 17.698 | 13 |
| 22 | F 36 | 0.0117 −0.0056 0.0152 | 2.62 | 12.838 | 11 |
| 23 | F 36 | 0.0075 −0.0186 0.0000 | 1.38 | 6.984 | 11 |
| 24 | F 36 | 0.0179 0.0089 0.0001 | 2.72 | 13.600 | 10 |
| 25 | F 41 | 0.0117 −0.0056 0.0152 | 1.87 | 9.532 | 10 |
| 26 | F 41 | 0.0075 −0.0186 0.0000 | 1.74 | 9.109 | 12 |
| 27 | F 41 | 0.0179 0.0089 0.0001 | 1.70 | 8.196 | 12 |
| 28 | F 46 | 0.0117 −0.0056 0.0152 | 1.23 | 6.027 | 10 |
| 29 | F 46 | 0.0075 −0.0186 0.0000 | 0.51 | 2.502 | 12 |
| 30 | F 46 | 0.0179 0.0089 0.0001 | 1.06 | 5.243 | 12 |
| 31 | F 51 | 0.0117 −0.0056 0.0152 | 4.46 | 22.301 | 11 |
| 32 | F 51 | 0.0075 −0.0186 0.0000 | 4.16 | 20.636 | 12 |
| 33 | F 51 | 0.0179 0.0089 0.0001 | 2.49 | 12.239 | 12 |
| 34 | F 56 | 0.0117 −0.0056 0.0152 | 1.97 | 10.112 | 11 |
| 35 | F 56 | 0.0075 −0.0186 0.0000 | 3.32 | 15.774 | 11 |
| 36 | F 56 | 0.0179 0.0089 0.0001 | 2.62 | 14.257 | 13 |
| 37 | F 61 | 0.0117 −0.0056 0.0152 | 1.23 | 6.382 | 13 |
| 38 | F 61 | 0.0075 −0.0186 0.0000 | 3.18 | 15.962 | 12 |
| 39 | F 61 | 0.0179 0.0089 0.0001 | 2.12 | 10.713 | 12 |
| 40 | F 66 | 0.0117 −0.0056 0.0152 | 3.67 | 18.108 | 11 |
| 41 | F 66 | 0.0075 −0.0186 0.0000 | 3.55 | 17.507 | 11 |
| 42 | F 66 | 0.0179 0.0089 0.0001 | 1.31 | 6.418 | 11 |
| 43 | F 71 | 0.0117 −0.0056 0.0152 | 6.23 | 31.154 | 13 |
| 44 | F 71 | 0.0075 −0.0186 0.0000 | 1.67 | 8.285 | 11 |
| 45 | F 71 | 0.0179 0.0089 0.0001 | 3.83 | 19.038 | 12 |
| 46 | Sn 76 | 0.0117 −0.0056 0.0152 | 1.05 | 5.214 | 12 |
| 47 | Sn 76 | 0.0075 −0.0186 0.0000 | 0.93 | 5.013 | 13 |
| 48 | Sn 76 | 0.0179 0.0089 0.0001 | 1.34 | 6.823 | 12 |
| 49 | Sn 81 | 0.0117 −0.0056 0.0152 | 1.52 | 7.122 | 11 |
| 50 | Sn 81 | 0.0075 −0.0186 0.0000 | 1.50 | 7.010 | 11 |
| 51 | Sn 81 | 0.0179 0.0089 0.0001 | 1.73 | 7.892 | 10 |
| 52 | B 1 | −0.0117 0.0056 −0.0152 | 7.11 | 35.431 | 11 |
| 53 | B 1 | −0.0075 0.0186 −0.0000 | 6.94 | 34.375 | 10 |
| 54 | B 1 | −0.0179 −0.0089 −0.0001 | 6.47 | 32.729 | 11 |
| 55 | B 6 | −0.0117 0.0056 −0.0152 | 6.80 | 34.019 | 11 |
| 56 | B 6 | −0.0075 0.0186 −0.0000 | 6.53 | 32.946 | 11 |
| 57 | B 6 | −0.0179 −0.0089 −0.0001 | 7.20 | 35.898 | 10 |
| 58 | B 11 | −0.0117 0.0056 −0.0152 | 8.04 | 40.494 | 12 |
| 59 | B 11 | −0.0075 0.0186 −0.0000 | 6.12 | 30.384 | 13 |
| 60 | B 11 | −0.0179 −0.0089 −0.0001 | 7.43 | 36.843 | 10 |
| 61 | O 16 | −0.0117 0.0056 −0.0152 | 4.56 | 22.484 | 12 |
| 62 | O 16 | −0.0075 0.0186 −0.0000 | 5.46 | 26.490 | 12 |
| 63 | O 16 | −0.0179 −0.0089 −0.0001 | 3.54 | 17.647 | 13 |
| 64 | F 21 | −0.0117 0.0056 −0.0152 | 1.33 | 6.683 | 13 |
| 65 | F 21 | −0.0075 0.0186 −0.0000 | 2.02 | 10.016 | 10 |
| 66 | F 21 | −0.0179 −0.0089 −0.0001 | 3.93 | 19.779 | 11 |
| 67 | F 26 | −0.0117 0.0056 −0.0152 | 3.43 | 17.311 | 11 |
| 68 | F 26 | −0.0075 0.0186 −0.0000 | 2.35 | 11.438 | 12 |
| 69 | F 26 | −0.0179 −0.0089 −0.0001 | 4.75 | 23.820 | 11 |
| 70 | F 31 | −0.0117 0.0056 −0.0152 | 1.48 | 7.315 | 11 |
| 71 | F 31 | −0.0075 0.0186 −0.0000 | 2.63 | 13.159 | 10 |
| 72 | F 31 | −0.0179 −0.0089 −0.0001 | 3.32 | 16.253 | 13 |
| 73 | F 36 | −0.0117 0.0056 −0.0152 | 2.67 | 13.623 | 12 |
| 74 | F 36 | −0.0075 0.0186 −0.0000 | 1.39 | 6.892 | 11 |
| 75 | F 36 | −0.0179 −0.0089 −0.0001 | 2.88 | 14.446 | 12 |
| 76 | F 41 | −0.0117 0.0056 −0.0152 | 1.96 | 9.520 | 10 |
| 77 | F 41 | −0.0075 0.0186 −0.0000 | 1.91 | 9.152 | 12 |
| 78 | F 41 | −0.0179 −0.0089 −0.0001 | 1.61 | 8.372 | 10 |
| 79 | F 46 | −0.0117 0.0056 −0.0152 | 1.22 | 6.179 | 12 |
| 80 | F 46 | −0.0075 0.0186 −0.0000 | 0.47 | 2.414 | 11 |
| 81 | F 46 | −0.0179 −0.0089 −0.0001 | 1.05 | 5.280 | 10 |
| 82 | F 51 | −0.0117 0.0056 −0.0152 | 4.12 | 20.608 | 11 |
| 83 | F 51 | −0.0075 0.0186 −0.0000 | 3.81 | 19.285 | 11 |
| 84 | F 51 | −0.0179 −0.0089 −0.0001 | 2.32 | 11.816 | 12 |
| 85 | F 56 | −0.0117 0.0056 −0.0152 | 2.11 | 10.288 | 12 |
| 86 | F 56 | −0.0075 0.0186 −0.0000 | 3.21 | 16.927 | 13 |
| 87 | F 56 | −0.0179 −0.0089 −0.0001 | 2.98 | 13.798 | 11 |
| 88 | F 61 | −0.0117 0.0056 −0.0152 | 1.36 | 6.580 | 12 |
| 89 | F 61 | −0.0075 0.0186 −0.0000 | 2.96 | 14.842 | 10 |
| 90 | F 61 | −0.0179 −0.0089 −0.0001 | 2.12 | 10.606 | 12 |
| 91 | F 66 | −0.0117 0.0056 −0.0152 | 3.30 | 16.760 | 12 |
| 92 | F 66 | −0.0075 0.0186 −0.0000 | 3.20 | 16.310 | 12 |
| 93 | F 66 | −0.0179 −0.0089 −0.0001 | 1.23 | 6.342 | 12 |
| 94 | F 71 | −0.0117 0.0056 −0.0152 | 5.55 | 27.774 | 11 |
| 95 | F 71 | −0.0075 0.0186 −0.0000 | 1.63 | 8.233 | 11 |
| 96 | F 71 | −0.0179 −0.0089 −0.0001 | 3.59 | 18.106 | 10 |
| 97 | Sn 76 | −0.0117 0.0056 −0.0152 | 1.03 | 5.212 | 12 |
| 98 | Sn 76 | −0.0075 0.0186 −0.0000 | 1.04 | 4.855 | 12 |
| 99 | Sn 76 | −0.0179 −0.0089 −0.0001 | 1.34 | 6.658 | 10 |
| 100 | Sn 81 | −0.0117 0.0056 −0.0152 | 1.34 | 7.164 | 12 |
| 101 | Sn 81 | −0.0075 0.0186 −0.0000 | 1.42 | 7.663 | 12 |
| 102 | Sn 81 | −0.0179 −0.0089 −0.0001 | 1.51 | 8.285 | 12 |

## The run that the report quotes

```
DAV:   4    -0.775995391415E+03   -0.35184E-02   -0.54900E-02  1424   0.189E+00    0.614E-01
DAV:   5    -0.776005495946E+03   -0.10105E-01   -0.33720E-02  1376   0.832E-01    0.111E-01
DAV:   6    -0.776006673945E+03   -0.11780E-02   -0.64200E-03  1488   0.327E-01    0.725E-02
DAV:   7    -0.776007055693E+03   -0.38175E-03   -0.87930E-04  1376   0.133E-01    0.330E-02
DAV:   8    -0.776007173019E+03   -0.11733E-03   -0.37884E-04  1416   0.685E-02    0.145E-02
DAV:   9    -0.776007190590E+03   -0.17571E-04   -0.63317E-05  1040   0.369E-02    0.653E-03
DAV:  10    -0.776007192802E+03   -0.22118E-05   -0.40693E-06   608   0.228E-02
   1 F= -.77600719E+03 E0= -.77600719E+03  d E =-.557518E-32
```

```
  FREE ENERGIE OF THE ION-ELECTRON SYSTEM (eV)
  ---------------------------------------------------
  free  energy   TOTEN  =      -776.00719280 eV

  energy  without entropy=     -776.00719280  energy(sigma->0) =     -776.00719280
 POSITION                                       TOTAL-FORCE (eV/Angst)
 -----------------------------------------------------------------------------------
      7.84343     -6.84619      1.41582        -0.005939      0.002473      0.012662
     12.82431     -6.84086      1.45117         0.006407     -0.003012      0.000919
      3.27952     -1.70142      1.39585         0.012282     -0.001095     -0.047137
      8.26040     -1.69609      1.43120         0.006050     -0.012933      0.009041
     13.24128     -1.69076      1.46655         0.000288     -0.002399      0.000596
      6.25358     -6.75775      4.84993         0.003048      0.006231      0.003017
     11.23446     -6.75242      4.88528        -0.009616      0.002329      0.008409
     16.21535     -6.74709      4.92063         0.000781      0.001409     -0.000280
      6.67055     -1.60765      4.86532         0.003154     -0.002103      0.004440
     11.65143     -1.60232      4.90066        -0.004147      0.005256     -0.014838
     10.64385     -3.95371      7.58895        -0.720515     -0.216359      0.006918
     15.60683     -3.95729      7.62415         0.014491     -0.000134      0.006467
     10.20898     -9.11271      7.57342         0.003294      0.001858      0.001265
     15.18986     -9.10738      7.60877         0.000641      0.007265     -0.003072
     16.02379      1.19281      7.63954         0.015212     -0.001525     -0.004925
      8.68782     -7.07368      0.25962         0.010539     -0.014745     -0.003153
      9.52175      3.22652      0.29039        -0.003456     -0.005154      0.003758
      4.12391     -1.92891      0.23966         0.106678      0.058137     -0.046532
      9.10479     -1.92358      0.27501         0.000394     -0.002640     -0.001774
      3.70694     -7.07901      0.22428         0.001310     -0.005313      0.001217
      6.85939     -4.10890      6.89180        -0.006166     -0.000662      0.001202
     11.84027     -4.10357      6.92715         0.284896      0.023510     -0.123825
     16.82115     -4.09824      6.96249        -0.001703     -0.000982     -0.001970
     11.42330     -9.25367      6.91176         0.002666     -0.000850     -0.002356
     16.40418     -9.24834      6.94711         0.003299     -0.004542     -0.000774
      7.62489     -6.91971      4.96257         0.004376     -0.002769     -0.004267
     12.60577     -6.91438      4.99792         0.009840     -0.000647     -0.003845
     17.58665     -6.90905      5.03327         0.005482     -0.001142     -0.002758
      8.04186     -1.76961      4.97796         0.003823      0.000940     -0.004720
     13.02274     -1.76428      5.01331         0.006090     -0.002733      0.000845
     16.05172     -2.75893      4.38555        -0.001183     -0.002512      0.000181
     10.65387     -7.91436      4.33482         0.001036     -0.001971     -0.001434
     11.48781      2.38584      4.36559         0.000551     -0.000311      0.001616
      6.08996     -2.76959      4.31486        -0.000241      0.000295      0.000485
     11.07084     -2.76426      4.35021         0.007129      0.003139      0.004896
      8.54632     -6.10914      2.41168         0.000349     -0.004898     -0.007342
     13.52720     -6.10382      2.44703         0.000790      0.001440     -0.000629
      3.98240     -0.96437      2.39171         0.005851      0.012990      0.011619
      8.96328     -0.95905      2.42706         0.000028      0.001041     -0.003597
     13.94417     -0.95372      2.46241         0.001421     -0.000055     -0.000925
     16.04885     -1.31825      6.15974        -0.004239     -0.005928      0.002064
     10.65101     -6.47367      6.10901         0.005916     -0.005763     -0.002081
     15.63189     -6.46835      6.14435        -0.003030     -0.004749      0.003551
     10.23404    -11.62377      6.09362        -0.002527     -0.004494      0.003000
     11.06797     -1.32358      6.12439        -0.000729     -0.008118      0.011006
      4.91288     -8.99680      2.02980        -0.001046      0.000531      0.007346
      5.74682      1.30340      2.06057         0.004785      0.001930     -0.010652
     10.72770      1.30873      2.09591        -0.000918      0.000204      0.006530
      5.32985     -3.84670      2.04518         0.004691     -0.002560      0.001022
     10.31073     -3.84137      2.08053         0.006588      0.002882     -0.005297
      6.66735     -6.19290      1.06164        -0.002519      0.001918      0.000231
     11.64824     -6.18757      1.09699        -0.009811      0.001017     -0.000619
      2.10344     -1.04813      1.04168        -0.009686      0.004211      0.008785
      7.08432     -1.04280      1.07703        -0.012292      0.009249     -0.003484
     12.06520     -1.03748      1.11238        -0.006258      0.002184      0.001410
      7.48009     -8.08707      2.00442         0.006578      0.005903      0.000958
      8.31403      2.21312      2.03519         0.002037      0.006799      0.002237
      2.91618     -2.94230      1.98446         0.003197      0.002675      0.008120
      7.89706     -2.93697      2.01981         0.003736      0.013995     -0.001472
     12.87794     -2.93165      2.05516         0.005031      0.006489      0.005256
     10.25575     -7.84426      8.30448         0.000398     -0.001905      0.003406
     15.23663     -7.83894      8.33982        -0.003515     -0.004196      0.003184
     20.21751     -7.83361      8.37517        -0.003964      0.001268      0.005245
     10.67272     -2.69417      8.31986         0.060574      0.065252      0.023346
     15.65360     -2.68884      8.35521        -0.010106     -0.004514      0.002551
      5.99761     -5.66669      3.95923        -0.004434      0.001912     -0.000770
     10.97849     -5.66136      3.99458        -0.000904      0.002686     -0.001391
     15.95937     -5.65603      4.02993        -0.005503      0.004368     -0.000253
      6.41457     -0.51659      3.97462        -0.005188      0.005619     -0.002749
     11.39545     -0.51126      4.00996        -0.002849      0.000285      0.003066
      9.56683     -3.90538      6.72040         0.250734      0.027993      0.127909
     14.54771     -3.90005      6.75575        -0.012366      0.000861     -0.009250
      9.14986     -9.05548      6.70501        -0.004864     -0.000284     -0.007522
     14.13074     -9.05015      6.74036        -0.002477     -0.001133     -0.005296
     14.96467      1.25005      6.77113        -0.008312      0.000187     -0.007030
      8.72942     -9.33036      3.77177        -0.002855     -0.005651      0.006251
      9.56336      0.96984      3.80254         0.001440     -0.001497     -0.003841
      4.16551     -4.18559      3.75181         0.001998      0.001133     -0.006851
      9.14639     -4.18026      3.78716        -0.006096     -0.001684      0.024138
     14.12727     -4.17493      3.82250         0.006557     -0.003743     -0.012008
     17.51041     -1.38404      8.37749         0.011597      0.010324     -0.006721
     12.11256     -6.53946      8.32676        -0.036090     -0.006079      0.019250
     17.09344     -6.53413      8.36211        -0.000965      0.001875      0.000242
     11.69559    -11.68956      8.31137        -0.002691     -0.005533     -0.007962
     12.52953     -1.38936      8.34214         0.021146      0.047254      0.015746
 -----------------------------------------------------------------------------------
    total drift:                               -0.004580     -0.002582     -0.014316
```

## Frequencies at the wave vectors that the supercell holds, in THz

(0.200, −0.400, 0.400): 1.08 1.30 1.67 1.78 2.04 2.18 2.36 2.53 2.84 2.97 3.15 3.32 3.57 3.76 4.04 4.29 4.51 4.80 4.94 5.36 5.82 6.55 7.71 8.91 9.12 9.73 10.24 10.82 11.87 12.78 13.22 14.19 14.77 15.34 15.51 15.73 16.72 17.12 18.61 21.95 22.88 23.76 26.91 28.38 29.47 30.29 31.08 31.77 32.51 33.50 34.50

(−0.400, −0.200, 0.200): 1.23 1.30 1.61 1.79 2.06 2.17 2.28 2.46 2.77 2.89 3.07 3.30 3.67 3.98 4.06 4.28 4.38 4.62 4.94 5.49 5.86 6.57 7.77 8.84 9.09 9.65 10.33 10.82 11.91 12.88 13.15 14.20 14.71 15.31 15.51 15.73 16.69 17.02 18.62 22.12 22.92 23.66 26.73 27.94 28.52 30.48 31.35 31.58 32.32 33.78 35.28

Further known sources of error: the electrons' incomplete convergence; the phonons' missing dipole–dipole term.
